# More states and competing phases in DFT: Ba3Ta4Ga13

DFT here is VASP in r²SCAN+rVV10.

S1, as DFT relaxed it:
Pmm2; a 3.844, b 5.884, c 18.540, α 90.0, β 90.0, γ 90.0
Ba 1a 0.000 0.000 0.924
Ba 1b 0.000 0.500 0.067
Ba 1a 0.000 0.000 0.647
Ta 2h 0.500 0.248 0.348
Ta 1a 0.000 0.000 0.257
Ta 1b 0.000 0.500 0.436
Ga 1c 0.500 0.000 0.094
Ga 1b 0.000 0.500 0.276
Ga 2h 0.500 0.776 0.504
Ga 1d 0.500 0.500 0.676
Ga 1d 0.500 0.500 0.905
Ga 2h 0.500 0.718 0.196
Ga 1b 0.000 0.500 0.578
Ga 2h 0.500 0.219 0.785
Ga 1a 0.000 0.000 0.415
Ga 1b 0.000 0.500 0.808
Ba has 12 to 16 neighbours at 3.21–3.96 Å; Ta has 11 or 12 neighbours at 2.63–2.97 Å; Ga has 3 to 11 neighbours at 2.52–4.19 Å, not counting longer bonds.

The relaxation of S1 on the coarser k-mesh, printed by the script:
step   energy/eV  volume/Å³  force/(eV/Å)  pressure/GPa  cycles
   1  -434.21202    424.461        0.3143        -1.155      81
   2  -434.22429    416.026        0.3088         0.256       5
   3  -434.27498    419.096         0.051         0.036      25
   4   -434.2761    419.478        0.0149        -0.053       5
   5  -434.30314    419.478         0.182         0.191      36
   6  -434.26459    427.922        0.1727        -1.213      24
   7  -434.31576    419.308        0.0516        -0.046      23
   8  -434.31624    417.882        0.0687         0.169      19
   9  -434.31771    418.105        0.0076         0.537      29
  10  -434.30405    421.761        0.1912        -0.203      44
  11  -434.31723    419.349        0.0224         0.058      20
  12  -434.31793    419.009        0.0301         2.367      15
  13  -434.31747    419.341        0.0081        -0.025      35
  14  -434.31933    419.321        0.0223         6.434      17
  15   -434.3144    419.331        0.0914        -0.001      29
  16  -434.31747     419.34        0.0801         0.113      24
  17  -434.31755     419.34         0.028          2.23      20
  18  -434.11169      419.2        0.7179         0.729      23
  19  -434.31748    419.339        0.0147        -0.151      27
  20  -434.31751     419.34        0.0133         0.005      31
  21   -434.3176    419.341        0.0061        -0.048      35
  22  -434.31865    419.342        0.0235         5.105      21
  23  -434.31485    419.363        0.0775        -0.177      22
  24  -434.31759    419.343        0.0078        -0.018      17
  25   -434.3176    419.345        0.0057         0.208      37

VASP's OSZICAR for S1, on the final 9×6×2 k-mesh:
       N       E                     dE             d eps       ncg     rms          rms(c)
DAV:   1    -0.434337402506E+03   -0.43434E+03   -0.48650E-04 15570   0.483E-02    0.155E-01
DAV:   2    -0.434337497184E+03   -0.94678E-04   -0.13702E-03 14325   0.300E-01    0.151E-01
DAV:   3    -0.434337367320E+03    0.12986E-03   -0.87561E-04 13035   0.249E-01    0.144E-01
DAV:   4    -0.434337390452E+03   -0.23132E-04   -0.10787E-04 13275   0.708E-02    0.118E-01
DAV:   5    -0.434337550128E+03   -0.15968E-03   -0.76576E-04 13545   0.232E-01    0.609E-02
DAV:   6    -0.434337436529E+03    0.11360E-03   -0.57469E-04 13485   0.189E-01    0.840E-03
DAV:   7    -0.434337444541E+03   -0.80127E-05   -0.13335E-05 13830   0.200E-02    0.260E-02
DAV:   8    -0.434337443636E+03    0.90570E-06   -0.19491E-06 10470   0.732E-03
   1 F= -.43433744E+03 E0= -.43431760E+03  d E =-.396805E-01
